# A search for hops corrected by DFT for KTlV4AgAuO12: KTlV6Ag2Au2O18

Its self-consistent runs
| Program | Functional | Cutoff (eV) | Cell | Å³/atom | k-points | Energy (eV) | Pressure (GPa) | Largest force (eV/Å) |
| --- | --- | --- | --- | --- | --- | --- | --- | --- |
| VASP | r2scan+rvv10 (charge +1) | 600 | K3Tl3Ag4Au3V12O36 | 13.198 | 1 | −932.72988 | −1.496 | 0.3474 |
| VASP | r2scan+rvv10 (charge +1) | 600 | K3Tl3Ag4Au3V12O36 | 13.198 | 1 | −932.75780 | −1.238 | 0.0525 |
| VASP | r2scan+rvv10 (charge +1) | 600 | K3Tl3Ag4Au3V12O36 | 13.198 | 1 | −932.76272 | −0.791 | 0.4178 |
| VASP | r2scan+rvv10 (charge +1) | 600 | K3Tl3Ag4Au3V12O36 | 13.198 | 1 | −932.81633 | −0.524 | 0.1202 |
| VASP | r2scan+rvv10 (charge +1) | 600 | K3Tl3Ag4Au3V12O36 | 13.198 | 1 | −932.61087 | −0.707 | 0.5422 |
| VASP | r2scan+rvv10 (charge +1) | 600 | K3Tl3Ag4Au3V12O36 | 13.198 | 1 | −932.66138 | −0.401 | 0.0709 |
| VASP | r2scan+rvv10 (charge +1) | 600 | K3Tl3Ag4Au3V12O36 | 13.198 | 1 | −932.57954 | −1.534 | 0.3965 |
| VASP | r2scan+rvv10 (charge +1) | 600 | K3Tl3Ag4Au3V12O36 | 13.198 | 1 | −932.62767 | −1.217 | 0.0959 |
| VASP | r2scan+rvv10 (charge +1) | 600 | K3Tl3Ag4Au3V12O36 | 13.198 | 1 | −932.53124 | −0.895 | 0.4858 |
| VASP | r2scan+rvv10 (charge +1) | 600 | K3Tl3Ag4Au3V12O36 | 13.198 | 1 | −932.56495 | −0.602 | 0.0524 |
| VASP | r2scan+rvv10 (charge +1) | 600 | K3Tl3Ag4Au3V12O36 | 13.198 | 1 | −932.57306 | −0.671 | 0.0825 |
| VASP | r2scan+rvv10 (charge +1) | 600 | K3Tl3Ag4Au3V12O36 | 13.198 | 1 | −932.60795 | −0.687 | 0.5459 |
| VASP | r2scan+rvv10 (charge +1) | 600 | K3Tl3Ag4Au3V12O36 | 13.198 | 1 | −932.65786 | −0.398 | 0.0755 |
| VASP | r2scan+rvv10 (charge +1) | 600 | K3Tl3Ag4Au3V12O36 | 13.198 | 1 | −932.62964 | −0.669 | 0.4778 |
| VASP | r2scan+rvv10 (charge +1) | 600 | K3Tl3Ag4Au3V12O36 | 13.198 | 1 | −932.68243 | −0.408 | 0.0635 |
| VASP | r2scan+rvv10 (charge +1) | 600 | K3Tl3Ag4Au3V12O36 | 13.198 | 1 | −932.67448 | −0.433 | 0.0787 |
